# Molecular dynamics: survival, melting and thermal motion: In2Ni3Si3, polymorph S8

The nominal charges in In2Ni3Si3 are In +3, Ni +2 and Si -4.

Heating polymorph S8 at 20 K/ps and zero pressure in the learned potential (384 atoms, classical nuclei, and no surface, so a crystal superheats); ± is the standard error over runs, or half the step between readings if larger; sliding layers or chains would also count as lost order and as flow
run   mean order stays under 0.25 (K)  all atoms flow (K)  run ended (K)
1     1552                             1631                1791, flowing
2     1393                             1671                1830, flowing
3     1631                             1592                1791, flowing
mean  1525 ± 70                        1631 ± 23

The melt less the crystal, both at 1110 K; ± is from five blocks of 8 ps in all, doubled for their correlation, and leaves out slower swings of the melt, which may not have settled in so short a run
enthalpy, the heat of melting (meV/atom)  132 ± 8
change of volume (Å³/atom)                0.39 ± 0.13

A slab of the crystal beside its melt, which began as a third of the box, 40 ps at each temperature after 4 ps of settling; the rise is between the run's first and last 6 ps, so it misses what melted sooner and can be small where the slab has gone; ± is from the enthalpy's scatter, allowing for its correlation; only growth shows that a run is below the melting point, since a slab can stand this long above it
T (K)  enthalpy's rise (% of the heat of melting)  slab's atoms still in place, steadiest element (%)  melt on the lattice (%)
890    -9 ± 3                                      50                                                  12 to 9
1000   -4 ± 3                                      87                                                  8 to 11
1110   -2 ± 3                                      44                                                  9 to 11
1230   29 ± 4                                      42                                                  4 to 4
1340   38 ± 5                                      2                                                   4 to 3
1450   16 ± 6                                      1                                                   4 to 2

Fixed temperatures, 50 ps each; ± is from five blocks; the enthalpy is from the crystal at rest; order is 1 at rest, and falls to 0 in a liquid but also where whole layers slide or groups turn; moves are over the last 40 ps, after settling; relaxed is the last frame at 0 K against the start
T set (K)  found (K)  enthalpy (meV/atom)  V (Å³/atom)     mean order  elements' order  atoms beyond 2 Å, 6 Å (%)  relaxed (meV/atom)
300        296        77.9 ± 0.4           15.364 ± 0.008  0.96        0.90 to 0.98     0, 0                       0.0
500        498        124.0 ± 2.2          15.504 ± 0.019  0.53        0.49 to 0.59     2, 0                       -10.7
700        709        183.2 ± 1.1          15.735 ± 0.016  0.56        0.44 to 0.63     5, 1                       -10.7
925        929        250.8 ± 1.2          16.069 ± 0.034  0.44        0.27 to 0.55     11, 5                      -10.7
1125       1134       319.1 ± 1.8          16.277 ± 0.027  0.43        0.27 to 0.55     17, 10                     -6.1

Straight lines through the runs set at 300 and 500 K, against the temperatures found; within that range the frame from 500 K relaxes to 10.7 meV per atom below that from 300 K
volume expansion (10⁻⁶/K)  45 ± 7
heat capacity (k/atom)     2.65 ± 0.13

Motion with no defects put in: the thermal factor B at 300 K, which is 8π² times an atom's variance along one direction, among those that kept to one site; and the moves from start to end of 40 ps at 1125 K; D is an upper limit where under two atoms went 6 Å; at 1125 K a fifth or more of every element lay over 0.7 Å from any starting site of that element once the last frame was relaxed
element  B (Å²)       atoms in B  atoms beyond 2 Å  beyond 6 Å  D (cm²/s)
Si       0.50 ± 0.01  144         2 of 144          1           not given
Ni       0.55 ± 0.02  144         0 of 144          0           not given
In       2.41 ± 0.09  94          64 of 96          38          2.14e-5 ± 3.16e-6

Wall time and hardware
Molecular dynamics (heating, beside the melt, fixed temperatures) in the learned potential, 384 to 1152 atoms, 273365 configurations: 1567 s on one NVIDIA H100 shared with up to 1 other run
